# Inelastic neutron scattering: In2Ni3Si3, polymorph S5

The nominal charges in In2Ni3Si3 are In +3, Ni +2 and Si -4.

Inelastic neutron scattering of polymorph S5: peaks of a powder's coherent one-phonon spectrum at 20 K, from the learned potential's phonons, averaged over Q from 2 to 10 1/Å
A peak is a bin, 0.70 meV wide, that stands over three combined standard errors above the dip between it and any higher one. The search starts after the first bin that lies wholly above 0.1 THz, and at most the ten highest are listed.
| Energy (meV) | THz | S (fm² per meV and atom) | Standard error of S over ten batches of directions |
| --- | --- | --- | --- |
| 3.8 | 0.93 | 0.0816 | ±0.0056 |
| 7.3 | 1.77 | 0.1835 | ±0.0079 |
| 15.7 | 3.80 | 0.2500 | ±0.0065 |
| 22.7 | 5.49 | 0.0947 | ±0.0045 |
| 24.1 | 5.83 | 0.1090 | ±0.0047 |
| 25.5 | 6.16 | 0.0913 | ±0.0028 |
| 28.3 | 6.84 | 0.0827 | ±0.0027 |
| 29.7 | 7.18 | 0.0904 | ±0.0036 |
| 31.1 | 7.51 | 0.0694 | ±0.0026 |
| 45.0 | 10.89 | 0.0647 | ±0.0035 |

Limits and warnings
The bars cover the sampling alone. Incoherent scattering, absorption, scattering by several phonons and the modes' widths are left out, as is which Q and E an instrument can reach.
In S5 46% of the rms force at 600 K isn't harmonic, so its values at that temperature and above are rough.
No separate long-range electric term is added to the phonons, so the splitting of longitudinal from transverse optical modes is missing at Γ and rough near it.
Neutrons are strongly absorbed by natural In, and that absorption is left out.

Wall time and hardware
The phonons, the pair distributions and the neutron spectra together, in the learned potential, for S5 (16 atoms in the cell): 27 s on one H100 and 20 CPU cores, both shared with up to five other calculations.
